# A search for the voltage window for F2-1: Al2ZnW3O13

Its self-consistent runs, the preliminary ones and those for corrections included. Energies and band edges depend on the cutoff and k-points, and different programs and functionals share no zero
| Program | Functional | Cutoff (eV) | Cell | Å³/atom | k-points | Energy (eV) | Pressure (GPa) | Largest force (eV/Å) |
| --- | --- | --- | --- | --- | --- | --- | --- | --- |
| VASP | r2scan+rvv10 (spin) | 500 | W8O24 | 13.453 | 10 | −637.95511 |  | 0.4422 |
| VASP | r2scan+rvv10 | 600 | W8O24 | 12.776 | 6 | −638.16616 | −0.119 | 0.0266 |
| VASP | r2scan+rvv10 | 600 | W8O24 | 12.776 | 26 | −638.22368 | −0.127 | 0.0668 |
| VASP | r2scan+rvv10 (spin) | 500 | Al4W2O12 | 9.630 | 9 | −254.64002 |  | 0.0987 |
| VASP | r2scan+rvv10 | 600 | Al4W2O12 | 9.557 | 6 | −254.68180 | −0.062 | 0.0104 |
| VASP | r2scan+rvv10 | 600 | Al4W2O12 | 9.557 | 24 | −254.68139 | −0.041 | 0.0110 |
| VASP | r2scan+rvv10 (spin) | 500 | Zn2W2O8 | 10.999 | 15 | −195.58660 |  | 0.2011 |
| VASP | r2scan+rvv10 | 600 | Zn2W2O8 | 10.852 | 14 | −195.61184 | 0.169 | 0.0097 |
| VASP | r2scan+rvv10 | 600 | Zn2W2O8 | 10.852 | 52 | −195.61154 | 0.136 | 0.0105 |
| VASP | r2scan+rvv10 (spin) | 500 | Al2W2O8 | 9.915 | 17 | −198.93231 |  | 0.1395 |
| VASP | r2scan+rvv10 | 600 | Al2W2O8 | 9.838 | 12 | −198.96002 | −0.009 | 0.0063 |
| VASP | r2scan+rvv10 | 600 | Al2W2O8 | 9.838 | 57 | −198.96163 | −0.008 | 0.0033 |
| VASP | r2scan+rvv10 (spin) | 500 | Al4Zn2O8 | 9.410 | 8 | −131.18858 |  | 0.1236 |
| VASP | r2scan+rvv10 | 600 | Al4Zn2O8 | 9.356 | 4 | −131.17657 | 0.178 | 0.0061 |
| VASP | r2scan+rvv10 | 600 | Al4Zn2O8 | 9.356 | 16 | −131.18080 | 0.045 | 0.0044 |
| VASP | r2scan+rvv10 (spin) | 500 | Li2Al2W4O16 | 10.307 | 10 | −389.08600 |  | 0.2150 |
| VASP | r2scan+rvv10 | 600 | Li2Al2W4O16 | 10.220 | 9 | −389.14907 | −0.045 | 0.0270 |
| VASP | r2scan+rvv10 | 600 | Li2Al2W4O16 | 10.220 | 27 | −389.15004 | −0.029 | 0.0258 |
| VASP | r2scan+rvv10 (spin) | 500 | Li2O8W2Zn1 | 10.411 | 26 | −199.32560 |  | 0.1514 |
| VASP | r2scan+rvv10 | 600 | Li2O8W2Zn1 | 10.326 | 19 | −199.35499 | 0.059 | 0.0069 |
| VASP | r2scan+rvv10 | 600 | Li2O8W2Zn1 | 10.326 | 92 | −199.35538 | 0.025 | 0.0068 |
| VASP | r2scan+rvv10 (spin) | 500 | Li4W2O8 | 10.293 | 12 | −202.87315 |  | 0.1326 |
| VASP | r2scan+rvv10 | 600 | Li4W2O8 | 10.128 | 9 | −202.91932 | 0.012 | 0.0120 |
| VASP | r2scan+rvv10 | 600 | Li4W2O8 | 10.128 | 40 | −202.91930 | −0.030 | 0.0129 |
